# The study of self-trapping for S1: CsRbAgBrF2

Its other runs
| Program | Run | Functional | Cutoff or basis | Atoms | k-mesh | Energy (eV) | Levels round the gap (eV) |
| --- | --- | --- | --- | --- | --- | --- | --- |
| VASP | supercell | pbesol | 300 eV | 48 | one point | −176.32923 | −0.150 −0.150 3.107 3.853 |
| VASP | supercell | r2scan+rvv10 | 420 eV | 48 | one point | −722.45870 | −0.380 −0.371 3.360 4.103 |
| VASP | supercell distorted for a carrier | pbesol | 300 eV | 48 | one point | −175.76104 | 0.188 0.672 3.138 3.861 |
| VASP | supercell distorted for a carrier | pbesol | 300 eV | 48 | one point | −176.14413 | −0.019 0.171 3.141 3.862 |
| VASP | supercell distorted for a carrier | pbesol | 300 eV | 48 | one point | −175.76035 | 0.186 0.677 3.135 3.845 |
| VASP | supercell distorted for a carrier | pbesol | 300 eV | 48 | one point | −175.96705 | 0.070 0.210 3.153 3.870 |
| VASP | supercell distorted for a carrier | pbesol | 300 eV | 48 | one point | −174.36556 | 0.033 1.230 3.058 3.772 |
| VASP | supercell distorted for a carrier | r2scan+rvv10 | 420 eV | 48 | one point | −721.89900 | −0.052 0.397 3.399 4.109 |
| VASP | supercell distorted for a carrier | r2scan+rvv10 | 420 eV | 48 | one point | −722.30725 | −0.310 −0.074 3.409 4.118 |
| VASP | supercell | pbesol | 300 eV | 48 | one point | −176.32836 | −0.149 −0.146 3.108 3.854 |
| VASP | supercell | pbesol | 300 eV | 48 | one point | −176.32784 | −0.151 −0.150 3.107 3.853 |
| VASP | supercell distorted for a carrier | pbesol | 300 eV | 48 | one point | −176.02095 | 0.104 0.259 3.150 3.857 |
| VASP | supercell distorted for a carrier | pbesol | 300 eV | 48 | one point | −176.03580 | 0.060 0.247 3.151 3.861 |
| VASP | supercell distorted for a carrier | pbesol | 300 eV | 48 | one point | −176.10800 | −0.037 0.207 3.142 3.861 |
| VASP | supercell distorted for a carrier | pbesol | 300 eV | 48 | one point | −176.12584 | −0.025 0.184 3.148 3.868 |
| VASP | supercell distorted for a carrier | r2scan+rvv10 | 420 eV | 48 | one point | −722.24945 | −0.290 −0.020 3.409 4.111 |
